# Phonons of MnCl2 in DFT: MnVFeCl8

Calculated with VASP (r²SCAN+rVV10) and phonopy.

## The displacements

| Run | Atom | Displacement (Å) | Energy above the undisplaced cell (meV) | Restoring force over displacement (eV/Å²) | Electronic steps |
| --- | --- | --- | --- | --- | --- |
| 1 | Cl 1 | 0.0000 0.0165 −0.0113 | 1.12 | 4.376 | 25 |
| 2 | Mn 33 | 0.0000 0.0165 −0.0113 | 1.06 | 5.280 | 26 |
| 3 | Cl 1 | −0.0000 −0.0165 0.0113 | 0.79 | 4.635 | 25 |
| 4 | Mn 33 | −0.0000 −0.0165 0.0113 | 1.07 | 5.285 | 25 |

## The run that the report quotes

```
DAV:  19    -0.520000390373E+03    0.54149E-04   -0.76656E-05  1952   0.433E-02    0.208E-02
DAV:  20    -0.520000394529E+03   -0.41555E-05   -0.11575E-05  1512   0.287E-02    0.120E-02
DAV:  21    -0.520000396401E+03   -0.18718E-05   -0.80815E-07   912   0.145E-02    0.750E-03
DAV:  22    -0.520000420066E+03   -0.23665E-04   -0.83806E-07   864   0.100E-02    0.242E-03
DAV:  23    -0.520000424733E+03   -0.46678E-05   -0.53969E-07   840   0.101E-02    0.960E-04
DAV:  24    -0.520000426239E+03   -0.15054E-05   -0.48522E-07   840   0.691E-03    0.640E-04
DAV:  25    -0.520000426371E+03   -0.13174E-06   -0.36061E-07   816   0.807E-03
   1 F= -.52000043E+03 E0= -.52000043E+03  d E =-.583227E-41  mag=    80.0000
```

```
  FREE ENERGIE OF THE ION-ELECTRON SYSTEM (eV)
  ---------------------------------------------------
  free  energy   TOTEN  =      -520.00042637 eV

  energy  without entropy=     -520.00042637  energy(sigma->0) =     -520.00042637
 POSITION                                       TOTAL-FORCE (eV/Angst)
 -----------------------------------------------------------------------------------
      0.00000      2.11700     -1.38911        -0.000000      0.000347      0.010037
     -1.83337      5.29249     -1.38911        -0.000229     -0.000679      0.011599
     -3.66674      8.46798     -1.38911         0.002649     -0.000734      0.011657
     -5.50012     11.64348     -1.38911         0.001066      0.003734      0.010148
      1.83337      5.29249     -1.38911         0.000229     -0.000679      0.011599
      0.00000      8.46798     -1.38911         0.000000     -0.000302      0.011113
     -1.83337     11.64348     -1.38911         0.000248      0.001158      0.010721
     -3.66674      6.35099      4.42439         0.000997      0.000967      0.011329
      3.66674      8.46798     -1.38911        -0.002649     -0.000734      0.011657
      1.83337     11.64348     -1.38911        -0.000248      0.001158      0.010721
     -0.00000      6.35099      4.42439        -0.000000      0.003802      0.013181
     -1.83337      9.52648      4.42439         0.001370     -0.005839      0.014113
      5.50012     11.64348     -1.38911        -0.001066      0.003734      0.010148
      3.66674      6.35099      4.42439        -0.000997      0.000967      0.011329
      1.83337      9.52648      4.42439        -0.001370     -0.005839      0.014113
     -0.00000     12.70197      4.42439        -0.000000     -0.026043      0.044253
     -1.83337     11.64347      7.20261        -0.001109     -0.005891     -0.008413
      3.66674     10.58497      1.38911        -0.001016      0.000980     -0.010820
      1.83337      5.29249      7.20261        -0.001091      0.003794     -0.012020
     -0.00000      8.46798      7.20261         0.000000     -0.030987      0.025443
      0.00000     14.81897      7.20261         0.000000      0.003782     -0.009000
      5.50012      5.29249      7.20261        -0.000266      0.001191     -0.011503
      3.66674      8.46798      7.20261        -0.002672     -0.000690     -0.010565
      1.83337     11.64347      7.20261         0.001109     -0.005891     -0.008413
     -5.50012      5.29249      7.20261         0.000266      0.001191     -0.011503
     -0.00000      4.23399      1.38911         0.000000     -0.000268     -0.011109
     -1.83337      7.40948      1.38911         0.000241     -0.000630     -0.010702
     -3.66674     10.58497      1.38911         0.001016      0.000980     -0.010820
     -3.66674      8.46798      7.20261         0.002672     -0.000690     -0.010565
      1.83337      7.40948      1.38911        -0.000241     -0.000630     -0.010702
      0.00000     10.58497      1.38911         0.000000      0.000369     -0.012143
     -1.83337      5.29249      7.20261         0.001091      0.003794     -0.012020
     -0.00000     10.56849      5.82482         0.000000      0.096975     -0.045502
      5.50012      9.52648     -0.00000         0.015383     -0.010378     -0.009166
      3.66674      4.23399      5.81350         0.001232     -0.001699     -0.000041
      1.83337      7.40948      5.81350         0.015580     -0.010421     -0.009336
     -5.50012      9.52648      0.00000        -0.015383     -0.010378     -0.009166
      0.00000      0.00000      0.00000        -0.000000     -0.003712      0.001710
     -1.83337      3.17549      0.00000         0.000482     -0.000106     -0.000340
     -3.66674      6.35099      0.00000        -0.000084      0.004692     -0.000807
     -3.66674      4.23399      5.81350        -0.001232     -0.001699     -0.000041
      1.83337      3.17549      0.00000        -0.000482     -0.000106     -0.000340
      0.00000      6.35099      0.00000        -0.000000      0.001269     -0.000759
     -1.83337      9.52648      0.00000        -0.000499     -0.000212     -0.000343
     -1.83337      7.40948      5.81350        -0.015580     -0.010421     -0.009336
      3.66674      6.35099      0.00000         0.000084      0.004692     -0.000807
      1.83337      9.52648      0.00000         0.000499     -0.000212     -0.000343
      0.00000      4.23399      5.81350        -0.000000     -0.003706      0.001748
 -----------------------------------------------------------------------------------
    total drift:                               -0.000000     -0.005361      0.002903
```

## Frequencies at the wave vectors that the supercell holds, in THz

(0.250, 0.250, 0.250): 1.60 2.09 3.27 4.28 5.63 5.70 6.91 7.15 7.59

(0.250, 0.500, −0.250): 2.16 3.57 4.21 4.66 5.24 6.08 6.85 6.99 7.74

(0.500, 0.500, 0.500): 2.16 2.87 4.08 4.50 5.18 6.05 6.54 7.20 8.15

Further known sources of error: the phonons' missing dipole–dipole term.
